# The study of a defect for MgZn2OF4: Mg5Zn4O2F14

Its self-consistent runs, the preliminary ones and those for corrections included. Energies and band edges depend on the cutoff and k-points, and different programs and functionals share no zero. A gap that is reported also takes in k-points off these meshes
| Program | Functional | Cutoff (eV) | Cell | Å³/atom | k-points | Energy (eV) | Band edges on its mesh (eV) | Pressure (GPa) | Largest force (eV/Å) |
| --- | --- | --- | --- | --- | --- | --- | --- | --- | --- |
| Our DFT code | r2scan+rvv10 | 500 | Mg2Zn4O2F8 | 11.099 | 18 | −24778.53019 | 5.3519 7.8957 | 0.044 | 0.0909 |
| Our DFT code | r2scan+rvv10 | 500 | Mg2Zn4O2F8 | 11.107 | 18 | −24778.53264 | 5.3713 7.9235 | 0.006 | 0.0035 |
| Our DFT code | r2scan+rvv10 | 500 | Mg2Zn4O2F8 | 11.107 | 55 | −24778.53261 | 5.3712 7.9235 | 0.006 | 0.0034 |
| Our DFT code | r2scan (the frozen core as stored) | 500 | Mg2Zn4O2F8 | 11.107 | 18 | −24787.11964 | 5.3779 7.9849 | 1.237 | 0.0100 |
| Our DFT code | r2scan (the frozen core as stored) | 500 | Mg2Zn4O2F8 | 11.107 | 55 | −24787.11961 | 5.3779 7.9849 | 1.238 | 0.0100 |
| Our DFT code | r2scan (the frozen core as stored) | 500 | Mg2Zn4O2F8 | 11.107 | 55 | −24787.11961 | 5.3779 7.9849 |  |  |
| Our DFT code | hse06 (the frozen core as stored) | 500 | Mg2Zn4O2F8 | 11.107 | 22 | −24738.22826 | 4.4034 8.4005 |  |  |
| Our DFT code | r2scan (the frozen core as stored) | 500 | Mg2Zn4O2F8 | 11.107 | 30 | −24787.11963 | 5.3779 7.9849 | 1.238 | 0.0100 |
| VASP | r2scan | 420 | Mg2Zn4O2F8 | 11.107 | 30 | −125.66817 |  | −3.982 | 0.1260 |
| VASP | r2scan+rvv10 | 420 | Mg2Zn4O2F8 | 11.107 | 30 | −121.68622 |  | −5.199 | 0.1234 |
| Our DFT code | r2scan | 500 | Mg2Zn4O2F8 | 11.107 | 18 | −24787.11583 | 5.3833 7.9867 | 1.259 | 0.0105 |
| Our DFT code | r2scan | 500 | Mg2Zn4O2F8 | 11.107 | 55 | −24787.11580 | 5.3833 7.9866 | 1.259 | 0.0106 |
| Our DFT code | r2scan | 500 | Mg2Zn4O2F8 | 11.107 | 18 | −24787.11583 | 5.3833 7.9867 |  |  |
| Our DFT code | r2scan | 500 | Mg2Zn4O2F8 | 11.107 | 24 | −24787.11577 | 5.3834 7.9867 |  |  |
| VASP | r2scan+rvv10 | 420 | Mg2 | 22.578 | 105 | −8.04282 |  | −0.419 | 0.0000 |
| VASP | r2scan+rvv10 (spin) | 420 | O2 | 764.940 | 1 | −11.34130 |  | −0.025 | 1.5171 |
| VASP | r2scan+rvv10 | 420 | Zn2 | 14.347 | 150 | −17.13515 |  | −1.587 | 0.0000 |
| Our DFT code | r2scan+rvv10 (spin) | 500 | Mg2F4 | 10.794 | 24 | −7101.04069 | 1.8489 9.8710 | −0.503 | 0.0111 |
| Our DFT code | r2scan+rvv10 | 500 | Mg2F4 | 10.754 | 18 | −7101.04112 | 1.8849 9.9322 | −0.099 | 0.0040 |
| Our DFT code | r2scan+rvv10 | 500 | Mg2F4 | 10.754 | 70 | −7101.04113 | 1.8849 9.9322 | −0.098 | 0.0040 |
| Our DFT code | r2scan+rvv10 (spin) | 500 | Zn2F4 | 11.515 | 24 | −9890.69301 | 3.2801 7.4971 | −1.147 | 0.0054 |
| Our DFT code | r2scan+rvv10 | 500 | Zn2F4 | 11.397 | 18 | −9890.69552 | 3.4541 7.6770 | 0.060 | 0.0054 |
| Our DFT code | r2scan+rvv10 | 500 | Zn2F4 | 11.397 | 69 | −9890.69556 | 3.4540 7.6770 | 0.060 | 0.0054 |
| Our DFT code | r2scan+rvv10 (spin) | 500 | Zn2O2 | 11.788 | 24 | −7787.06360 | 6.9848 8.1641 | −1.106 | 0.0189 |
| Our DFT code | r2scan+rvv10 | 500 | Zn2O2 | 11.715 | 21 | −7787.06373 | 7.0782 8.2696 | −0.177 | 0.0035 |
| Our DFT code | r2scan+rvv10 | 500 | Zn2O2 | 11.715 | 76 | −7787.06537 | 7.0767 8.2690 | −0.173 | 0.0034 |

Its other runs
| Program | Run | Functional | Cutoff or basis | Atoms | k-mesh | Charge | Energy (eV) | Levels round the gap (eV) |
| --- | --- | --- | --- | --- | --- | --- | --- | --- |
| VASP | supercell | pbesol | 420 eV | 128 | one point |  | −612.52690 | 0.247 0.418 3.189 4.141 |
| VASP | supercell | pbesol | 420 eV | 128 | one point | -1 | −611.72028 | 0.954 1.229 3.244 4.184 |
| VASP | supercell | pbesol | 420 eV | 128 | one point | -1 | −610.94888 | 0.915 1.662 3.172 4.112 |
| VASP | supercell | pbesol | 420 eV | 128 | one point | -1 | −610.39938 | 1.213 2.004 3.142 4.090 |
| VASP | supercell | pbesol | 420 eV | 128 | one point | +1 | −612.77572 | 0.131 0.150 0.224 3.159 |
| VASP | supercell | pbesol | 420 eV | 128 | one point | +1 | −612.77456 | 0.136 0.154 0.229 3.161 |
| VASP | supercell | pbesol | 420 eV | 128 | one point | +1 | −611.00614 | 0.236 0.413 2.690 3.079 |
| VASP | supercell | pbesol | 420 eV | 128 | one point | +1 | −612.88343 | 0.011 0.141 3.133 4.073; 0.068 0.169 0.209 0.353 |
| VASP | supercell | pbesol | 420 eV | 128 | one point |  | −612.57605 | 0.244 0.364 3.204 4.147; 0.328 0.390 0.571 3.217 |
| VASP | supercell | pbesol | 420 eV | 128 | one point |  | −612.57670 | 0.234 0.352 3.196 4.139; 0.318 0.381 0.566 3.209 |
| VASP | supercell | r2scan+rvv10 | 420 eV | 128 | one point |  | −973.54983 | −0.020 0.173 3.434 4.403 |
| VASP | supercell | r2scan+rvv10 | 420 eV | 128 | one point | -1 | −972.29037 | 0.792 1.062 3.530 4.491 |
| VASP | supercell | r2scan+rvv10 | 420 eV | 128 | one point | +1 | −973.28042 | −0.212 −0.063 3.429 4.392; −0.116 −0.078 0.082 1.042 |
| VASP | supercell | r2scan+rvv10 | 420 eV | 128 | one point |  | −973.16741 | 0.017 0.196 3.486 4.452; 0.039 0.202 0.997 3.503 |
| VASP | supercell | r2scan+rvv10 | 420 eV | 128 | one point | -1 | −971.58944 | 1.765 2.306 3.569 4.517 |
